# A search for the easiest hydrolysis for F2-1: KEr3Te3Br18Cl4

Its self-consistent runs, the preliminary ones and those for corrections included. Energies and band edges depend on the cutoff and k-points, and different programs and functionals share no zero
| Program | Functional | Cutoff (eV) | Cell | Å³/atom | k-points | Energy (eV) | Pressure (GPa) | Largest force (eV/Å) |
| --- | --- | --- | --- | --- | --- | --- | --- | --- |
| VASP | r2scan+rvv10 (spin, 4f in the core) | 500 | Er2Br6 | 36.681 | 10 | −162.63798 |  | 0.2504 |
| VASP | r2scan+rvv10 (4f in the core) | 600 | Er2Br6 | 33.720 | 7 | −162.73035 | −0.065 | 0.0127 |
| VASP | r2scan+rvv10 (4f in the core) | 600 | Er2Br6 | 33.720 | 27 | −162.73119 | −0.051 | 0.0097 |
| VASP | r2scan+rvv10 (spin) | 500 | Te8Br32 | 38.588 | 3 | −635.62979 |  | 0.2356 |
| VASP | r2scan+rvv10 | 600 | Te8Br32 | 34.014 | 2 | −636.21921 | 0.035 | 0.0080 |
| VASP | r2scan+rvv10 | 600 | Te8Br32 | 34.014 | 8 | −636.24341 | 0.040 | 0.0111 |
| VASP | r2scan+rvv10 (spin) | 500 | K4Te2Br12 | 34.653 | 5 | −260.71910 |  | 0.0195 |
| VASP | r2scan+rvv10 | 600 | K4Te2Br12 | 33.232 | 4 | −260.75642 | 0.010 | 0.0034 |
| VASP | r2scan+rvv10 | 600 | K4Te2Br12 | 33.232 | 14 | −260.78204 | −0.003 | 0.0205 |
| VASP | r2scan+rvv10 (spin, 4f in the core) | 500 | K4Er8Cl28 | 27.837 | 3 | −567.49404 |  | 0.2102 |
| VASP | r2scan+rvv10 (4f in the core) | 600 | K4Er8Cl28 | 26.105 | 3 | −567.82445 | 0.020 | 0.0193 |
| VASP | r2scan+rvv10 (4f in the core) | 600 | K4Er8Cl28 | 26.105 | 11 | −567.82584 | 0.078 | 0.0174 |
| VASP | r2scan+rvv10 | 600 | O1H2 | 650.000 | 1 | −15.06426 | −0.002 | 0.0012 |
| VASP | r2scan+rvv10 | 600 | H1Br1 | 975.000 | 1 | −16.70240 | −0.000 | 0.0005 |
| VASP | r2scan+rvv10 (spin, 4f in the core) | 500 | Er2H4Cl2O4 | 11.544 | 14 | −143.91237 |  | 0.3898 |
| VASP | r2scan+rvv10 (4f in the core) | 600 | Er2H4Cl2O4 | 11.372 | 10 | −143.95762 | −0.071 | 0.0128 |
| VASP | r2scan+rvv10 (4f in the core) | 600 | Er2H4Cl2O4 | 11.372 | 46 | −143.95857 | −0.107 | 0.0129 |
| VASP | r2scan+rvv10 (spin) | 500 | Te8Br32 | 38.497 | 3 | −635.52437 |  | 0.1751 |
| VASP | r2scan+rvv10 | 600 | Te8Br32 | 33.785 | 3 | −636.17163 | 0.033 | 0.0185 |
| VASP | r2scan+rvv10 | 600 | Te8Br32 | 33.849 | 3 | −636.17417 | −0.003 | 0.0066 |
| VASP | r2scan+rvv10 | 600 | Te8Br32 | 33.849 | 8 | −636.21230 | 0.003 | 0.0290 |
| VASP | r2scan+rvv10 (spin, 4f in the core) | 500 | Br2Cl4Er2 | 35.905 | 10 | −136.10781 |  | 0.0466 |
| VASP | r2scan+rvv10 (4f in the core) | 600 | Br2Cl4Er2 | 30.616 | 8 | −136.28918 | −0.021 | 0.0071 |
| VASP | r2scan+rvv10 (4f in the core) | 600 | Br2Cl4Er2 | 30.541 | 8 | −136.28921 | 0.001 | 0.0014 |
| VASP | r2scan+rvv10 (4f in the core) | 600 | Br2Cl4Er2 | 30.541 | 33 | −136.29337 | 0.042 | 0.0030 |
| VASP | r2scan+rvv10 (spin, 4f in the core) | 500 | Br2Er2H4O4 | 12.638 | 13 | −156.94022 |  | 0.4063 |
| VASP | r2scan+rvv10 (4f in the core) | 600 | Br2Er2H4O4 | 12.231 | 10 | −157.01829 | 0.016 | 0.0222 |
| VASP | r2scan+rvv10 (4f in the core) | 600 | Br2Er2H4O4 | 12.231 | 44 | −157.01985 | −0.084 | 0.0222 |
